# A search under pressure: LuTiFeIrPt

DFT here is VASP in r²SCAN+rVV10.

P1 at 15 GPa, as DFT relaxed it:
P4mm; a 3.027, b 3.027, c 16.170, α 90.0, β 90.0, γ 90.0
Lu 1b 0.500 0.500 0.918
Lu 1b 0.500 0.500 0.684
Ti 1b 0.500 0.500 0.131
Ti 1b 0.500 0.500 0.475
Fe 1b 0.500 0.500 0.293
Fe 1a 0.000 0.000 0.215
Ir 1a 0.000 0.000 0.568
Ir 1a 0.000 0.000 0.385
Pt 1a 0.000 0.000 0.036
Pt 1a 0.000 0.000 0.802
Lu has 13 neighbours at 2.85–3.45 Å; Ti has 14 neighbours at 2.53–3.45 Å; Fe has 9 or 10 neighbours at 2.48–2.95 Å; Ir has 8 or 9 neighbours at 2.59–2.85 Å; Pt has 8 neighbours at 2.64–2.87 Å.

VASP's OSZICAR for P1 at 15 GPa, and the stress from its OUTCAR, to which the script adds a correction for the finite basis (the Pulay stress):
       N       E                     dE             d eps       ncg     rms          rms(c)
DAV:   1     0.399192494753E+04    0.39919E+04   -0.86000E+04 28815   0.558E+03
DAV:   2     0.262120313429E+03   -0.37298E+04   -0.35920E+04 33330   0.167E+03
DAV:   3    -0.369296068232E+03   -0.63142E+03   -0.59943E+03 35250   0.745E+02
DAV:   4    -0.431937381250E+03   -0.62641E+02   -0.60133E+02 33690   0.144E+02
DAV:   5    -0.439796612400E+03   -0.78592E+01   -0.74885E+01 33810   0.417E+01
DAV:   6    -0.441205077655E+03   -0.14085E+01   -0.13617E+01 29505   0.166E+01    0.174E+02
DAV:   7    -0.365932922073E+03    0.75272E+02   -0.15391E+02 30645   0.222E+02    0.117E+02
DAV:   8    -0.406413053205E+03   -0.40480E+02   -0.28203E+02 32385   0.477E+02    0.126E+02
DAV:   9    -0.369741935413E+03    0.36671E+02   -0.98190E+01 35040   0.102E+02    0.665E+01
DAV:  10    -0.350146178086E+03    0.19596E+02   -0.65892E+01 34185   0.173E+02    0.337E+01
DAV:  11    -0.349720090956E+03    0.42609E+00   -0.29339E+01 34605   0.789E+01    0.241E+01
DAV:  12    -0.349675953047E+03    0.44138E-01   -0.44133E+00 33315   0.281E+01    0.147E+01
DAV:  13    -0.349854491676E+03   -0.17854E+00   -0.16640E+00 33705   0.226E+01    0.107E+01
DAV:  14    -0.349695158165E+03    0.15933E+00   -0.14614E+00 34560   0.260E+01    0.473E+00
DAV:  15    -0.349719266923E+03   -0.24109E-01   -0.42047E-01 35280   0.113E+01    0.314E+00
DAV:  16    -0.349750730214E+03   -0.31463E-01   -0.83847E-02 34185   0.390E+00    0.233E+00
DAV:  17    -0.349748602766E+03    0.21274E-02   -0.33063E-02 34470   0.450E+00    0.143E+00
DAV:  18    -0.349748266835E+03    0.33593E-03   -0.39908E-02 34455   0.508E+00    0.732E-01
DAV:  19    -0.349748063371E+03    0.20346E-03   -0.67160E-03 34140   0.139E+00    0.441E-01
DAV:  20    -0.349747376851E+03    0.68652E-03   -0.39236E-03 33195   0.145E+00    0.176E-01
DAV:  21    -0.349747567867E+03   -0.19102E-03   -0.86627E-04 33885   0.293E-01    0.943E-02
DAV:  22    -0.349747609631E+03   -0.41764E-04   -0.12349E-04 31740   0.178E-01    0.578E-02
DAV:  23    -0.349747616436E+03   -0.68054E-05   -0.50803E-05 25470   0.187E-01    0.330E-02
DAV:  24    -0.349747621841E+03   -0.54051E-05   -0.30070E-05 28065   0.500E-02    0.202E-02
DAV:  25    -0.349747619563E+03    0.22776E-05   -0.45496E-06 13410   0.505E-02
   1 F= -.34974762E+03 E0= -.34973875E+03  d E =-.177423E-01  mag=    -4.8500
  in kB     133.68160   133.68160   131.10509     0.00000     0.00000     0.00000
  external pressure =      132.82 kB  Pullay stress =        0.00 kB

Fe at 15 GPa, as DFT relaxed it:
Im-3m; a 2.784, b 2.784, c 2.784, α 90.0, β 90.0, γ 90.0
Fe 2a 0.000 0.000 0.000
Fe has 14 neighbours at 2.41–2.78 Å.

VASP's OSZICAR for Fe at 15 GPa, and the stress from its OUTCAR, to which the script adds a correction for the finite basis (the Pulay stress):
       N       E                     dE             d eps       ncg     rms          rms(c)
DAV:   1     0.143234390458E+03    0.14323E+03   -0.75311E+03 25200   0.220E+03
DAV:   2    -0.131296577074E+02   -0.15636E+03   -0.14319E+03 25984   0.597E+02
DAV:   3    -0.222502898767E+02   -0.91206E+01   -0.90891E+01 22824   0.115E+02
DAV:   4    -0.224147900261E+02   -0.16450E+00   -0.16445E+00 21576   0.964E+00
DAV:   5    -0.224220587707E+02   -0.72687E-02   -0.72686E-02 22432   0.232E+00
DAV:   6    -0.224222113044E+02   -0.15253E-03   -0.15253E-03 21488   0.267E-01    0.265E+01
DAV:   7    -0.148756016934E+02    0.75466E+01   -0.30091E+00 20296   0.125E+02    0.117E+01
DAV:   8    -0.151266909298E+02   -0.25109E+00   -0.23134E-01 27816   0.112E+01    0.887E+00
DAV:   9    -0.153126804584E+02   -0.18599E+00   -0.57432E-01 28816   0.262E+01    0.622E+00
DAV:  10    -0.151946035957E+02    0.11808E+00   -0.26011E-01 25912   0.264E+01    0.112E+00
DAV:  11    -0.152108309915E+02   -0.16227E-01   -0.32511E-02 27416   0.699E+00    0.803E-01
DAV:  12    -0.152083601717E+02    0.24708E-02   -0.96158E-03 20376   0.651E+00    0.348E-01
DAV:  13    -0.152075911114E+02    0.76906E-03   -0.12811E-03 27184   0.973E-01    0.405E-01
DAV:  14    -0.152079076700E+02   -0.31656E-03   -0.67734E-04 23704   0.132E+00    0.254E-01
DAV:  15    -0.152079494730E+02   -0.41803E-04   -0.61686E-05 27344   0.265E-01    0.176E-01
DAV:  16    -0.152079617934E+02   -0.12320E-04   -0.46303E-05 28560   0.192E-01    0.391E-02
DAV:  17    -0.152079589388E+02    0.28546E-05   -0.67552E-06 25560   0.496E-02    0.156E-02
DAV:  18    -0.152079582668E+02    0.67196E-06   -0.34680E-06 25840   0.879E-02    0.122E-02
DAV:  19    -0.152079586549E+02   -0.38807E-06   -0.46162E-07 19472   0.206E-02    0.437E-03
DAV:  20    -0.152079575306E+02    0.11243E-05   -0.24396E-07 11304   0.130E-02    0.322E-03
DAV:  21    -0.152079578186E+02   -0.28795E-06   -0.10155E-07 10488   0.117E-02
   1 F= -.15207958E+02 E0= -.15206151E+02  d E =-.361325E-02  mag=     2.5279
  in kB      90.97284    90.97284    90.97284    -0.00000    -0.00000    -0.00000
  external pressure =       90.97 kB  Pullay stress =        0.00 kB

LuPt at 15 GPa, as DFT relaxed it:
Pm-3m; a 3.302, b 3.302, c 3.302, α 90.0, β 90.0, γ 90.0
Lu 1a 0.000 0.000 0.000
Pt 1b 0.500 0.500 0.500
Lu has 14 neighbours at 2.86–3.30 Å; Pt has 8 neighbours at 2.86 Å.

VASP's OSZICAR for LuPt at 15 GPa, and the stress from its OUTCAR, to which the script adds a correction for the finite basis (the Pulay stress):
       N       E                     dE             d eps       ncg     rms          rms(c)
DAV:   1    -0.912265476233E+02   -0.91227E+02   -0.36520E+00  7024   0.183E+01    0.105E+01
DAV:   2    -0.908939793023E+02    0.33257E+00   -0.12933E+00  7920   0.266E+01    0.445E+00
DAV:   3    -0.908856073711E+02    0.83719E-02   -0.27030E-01  8064   0.692E+00    0.288E+00
DAV:   4    -0.908876008994E+02   -0.19935E-02   -0.40629E-02  7840   0.175E+00    0.402E-01
DAV:   5    -0.908875007027E+02    0.10020E-03   -0.37308E-03  8288   0.431E-01    0.132E-01
DAV:   6    -0.908876077859E+02   -0.10708E-03   -0.26021E-04  8064   0.153E-01    0.574E-02
DAV:   7    -0.908876513012E+02   -0.43515E-04   -0.30597E-05  8368   0.652E-02    0.105E-02
DAV:   8    -0.908876490192E+02    0.22821E-05   -0.17253E-06  5920   0.642E-03    0.484E-03
DAV:   9    -0.908876553069E+02   -0.62877E-05   -0.63489E-07  5280   0.978E-03    0.319E-03
DAV:  10    -0.908876560081E+02   -0.70125E-06   -0.71551E-08  3360   0.156E-03    0.136E-03
DAV:  11    -0.908876569048E+02   -0.89673E-06   -0.15785E-08  3232   0.696E-04    0.569E-04
DAV:  12    -0.908876566472E+02    0.25761E-06   -0.54188E-09  3024   0.457E-04
   1 F= -.90887657E+02 E0= -.90884082E+02  d E =-.714984E-02
  in kB     140.47725   140.47725   140.47725    -0.00000     0.00000    -0.00000
  external pressure =      140.48 kB  Pullay stress =        0.00 kB

TiIr at 15 GPa, as DFT relaxed it:
Cmmm; a 5.783, b 6.749, c 2.860, α 90.0, β 90.0, γ 90.0
Ti 4h 0.229 0.000 0.500
Ir 4i 0.500 0.774 0.000
Ti has 12 neighbours at 2.61–3.13 Å; Ir has 12 neighbours at 2.61–2.91 Å.

VASP's OSZICAR for TiIr at 15 GPa, and the stress from its OUTCAR, to which the script adds a correction for the finite basis (the Pulay stress):
       N       E                     dE             d eps       ncg     rms          rms(c)
DAV:   1    -0.139123250321E+03   -0.13912E+03   -0.19655E+00 21600   0.178E+01    0.465E+00
DAV:   2    -0.139274870337E+03   -0.15162E+00   -0.46028E+00 19902   0.235E+01    0.862E+00
DAV:   3    -0.138690089909E+03    0.58478E+00   -0.13454E+00 21288   0.157E+01    0.295E+00
DAV:   4    -0.138730050837E+03   -0.39961E-01   -0.66529E-02 20104   0.230E+00    0.451E+00
DAV:   5    -0.138726221584E+03    0.38293E-02   -0.12181E-02 21096   0.156E+00    0.288E+00
DAV:   6    -0.138726845701E+03   -0.62412E-03   -0.31028E-03 22032   0.666E-01    0.174E+00
DAV:   7    -0.138726309969E+03    0.53573E-03   -0.71875E-04 19010   0.239E-01    0.791E-01
DAV:   8    -0.138726354300E+03   -0.44331E-04   -0.54447E-05 19624   0.130E-01    0.957E-01
DAV:   9    -0.138726330950E+03    0.23350E-04   -0.10276E-05 18156   0.359E-02    0.813E-01
DAV:  10    -0.138726283263E+03    0.47687E-04   -0.12626E-04 16504   0.955E-02    0.342E-01
DAV:  11    -0.138726286310E+03   -0.30472E-05   -0.35551E-05 20176   0.493E-02    0.134E-01
DAV:  12    -0.138726287478E+03   -0.11678E-05   -0.88532E-07  7214   0.127E-02
   1 F= -.13872629E+03 E0= -.13871994E+03  d E =-.126914E-01
  in kB     143.08690   118.96908   139.02478     0.00000     0.00000     0.00000
  external pressure =      133.69 kB  Pullay stress =        0.00 kB
